# A search for the first reaction for F1-1: LuTiFeIrPt

Its self-consistent runs, the preliminary ones and those for corrections included. Energies and band edges depend on the cutoff and k-points, and different programs and functionals share no zero
| Program | Functional | Cutoff (eV) | Cell | Å³/atom | k-points | Energy (eV) | Pressure (GPa) | Largest force (eV/Å) |
| --- | --- | --- | --- | --- | --- | --- | --- | --- |
| VASP | r2scan+rvv10 (spin) | 500 | Ir2Ti2 | 14.977 | 20 | −138.75789 |  | 0.2275 |
| VASP | r2scan+rvv10 | 600 | Ir2Ti2 | 14.725 | 30 | −138.84492 | −0.158 | 0.0067 |
| VASP | r2scan+rvv10 (spin) | 500 | Ir2Ti2 | 14.725 | 74 | −138.82071 |  | 0.0606 |
| VASP | r2scan+rvv10 | 500 | Ir2Ti2 | 14.725 | 74 | −138.82072 |  | 0.0633 |
| VASP | r2scan+rvv10 | 600 | Ir2Ti2 | 14.725 | 301 | −138.85961 | 0.026 | 0.0633 |
| VASP | r2scan+rvv10 (spin) | 500 | Lu4Pt4 | 20.455 | 12 | −364.42646 |  | 0.1320 |
| VASP | r2scan+rvv10 | 600 | Lu4Pt4 | 20.461 | 16 | −364.44683 | −0.040 | 0.0064 |
| VASP | r2scan+rvv10 (spin) | 500 | Lu4Pt4 | 20.461 | 36 | −364.39894 |  | 0.0574 |
| VASP | r2scan+rvv10 | 500 | Lu4Pt4 | 20.461 | 36 | −364.39892 |  | 0.0581 |
| VASP | r2scan+rvv10 | 600 | Lu4Pt4 | 20.461 | 63 | −364.41392 | 0.172 | 0.0624 |
| VASP | r2scan+rvv10 | 600 | Lu4Pt4 | 20.496 | 63 | −364.42928 | 0.058 | 0.0204 |
| VASP | r2scan+rvv10 (spin) | 500 | Pt1Fe8 | 12.192 | 12 | −173.48673 |  | 0.0144 |
| VASP | r2scan+rvv10 (spin) | 600 | Pt1Fe8 | 11.913 | 15 | −174.00618 | −0.194 | 0.0092 |
| VASP | r2scan+rvv10 | 500 | Pt1Fe8 | 11.913 | 46 | −162.60456 |  | 0.9545 |
| VASP | r2scan+rvv10 (spin) | 500 | Pt1Fe8 | 11.913 | 46 | −173.51377 |  | 0.0933 |
| VASP | r2scan+rvv10 (spin) | 500 | Pt1Fe8 | 11.913 | 46 | −173.51377 |  | 0.0944 |
| VASP | r2scan+rvv10 (spin) | 500 | Pt1Fe8 | 11.913 | 46 | −170.56934 |  | 0.4321 |
| VASP | r2scan+rvv10 (spin) | 500 | Pt1Fe8 | 11.913 | 46 | −170.81969 |  | 0.3905 |
| VASP | r2scan+rvv10 (spin) | 500 | Pt1Fe8 | 11.913 | 46 | −170.69333 |  | 0.5531 |
| VASP | r2scan+rvv10 (spin) | 500 | Pt2Fe16 | 11.913 | 23 | −341.12215 |  | 0.5854 |
| VASP | r2scan+rvv10 (spin) | 500 | Pt1Fe8 | 11.913 | 126 | −171.18824 |  | 0.5645 |
| VASP | r2scan+rvv10 (spin) | 500 | Pt2Fe16 | 11.913 | 23 | −336.17496 |  | 0.2680 |
| VASP | r2scan+rvv10 (spin) | 500 | Pt2Fe16 | 11.913 | 23 | −342.54517 |  | 0.5011 |
| VASP | r2scan+rvv10 (spin) | 600 | Pt1Fe8 | 11.913 | 78 | −174.04204 | 2.525 | 0.0833 |
| VASP | r2scan+rvv10 (spin) | 600 | Pt1Fe8 | 12.067 | 78 | −174.05417 | −0.063 | 0.0040 |
| VASP | r2scan+rvv10 (spin) | 500 | Lu16O24 | 13.857 | 3 | −891.04934 |  | 0.0660 |
| VASP | r2scan+rvv10 | 600 | Lu16O24 | 13.928 | 3 | −891.07585 | −0.077 | 0.0140 |
| VASP | r2scan+rvv10 | 600 | Lu16O24 | 13.928 | 7 | −891.07770 | 0.043 | 0.0144 |
| VASP | r2scan+rvv10 (spin) | 500 | Lu6Pt8 | 19.223 | 8 | −650.70275 |  | 0.1432 |
| VASP | r2scan+rvv10 | 600 | Lu6Pt8 | 19.120 | 10 | −650.79078 | 0.039 | 0.0110 |
| VASP | r2scan+rvv10 (spin) | 500 | Lu6Pt8 | 19.120 | 22 | −650.68466 |  | 0.0376 |
| VASP | r2scan+rvv10 | 500 | Lu6Pt8 | 19.120 | 22 | −650.68468 |  | 0.0376 |
| VASP | r2scan+rvv10 | 600 | Lu6Pt8 | 19.120 | 32 | −650.75801 | 0.059 | 0.0443 |
| VASP | r2scan+rvv10 (spin) | 500 | Fe7Ir1 | 12.226 | 8 | −159.59209 |  | 0.0000 |
| VASP | r2scan+rvv10 (spin) | 600 | Fe7Ir1 | 12.120 | 10 | −159.98912 | 0.179 | 0.0000 |
| VASP | r2scan+rvv10 | 500 | Fe7Ir1 | 12.120 | 20 | −149.78780 |  | 0.0000 |
| VASP | r2scan+rvv10 (spin) | 500 | Fe7Ir1 | 12.120 | 20 | −159.59935 |  | 0.0000 |
| VASP | r2scan+rvv10 (spin) | 500 | Fe7Ir1 | 12.120 | 20 | −159.59936 |  | 0.0000 |
| VASP | r2scan+rvv10 (spin) | 500 | Fe7Ir1 | 12.120 | 20 | −155.28538 |  | 0.0000 |
| VASP | r2scan+rvv10 (spin) | 500 | Fe7Ir1 | 12.120 | 100 | −156.98956 |  | 0.0000 |
| VASP | r2scan+rvv10 (spin) | 500 | Fe14Ir2 | 12.120 | 14 | −314.61374 |  | 0.4706 |
| VASP | r2scan+rvv10 (spin) | 500 | Fe7Ir1 | 12.120 | 22 | −159.59393 |  | 0.0000 |
| VASP | r2scan+rvv10 (spin) | 500 | Fe7Ir1 | 12.120 | 40 | −159.59936 |  | 0.0000 |
| VASP | r2scan+rvv10 (spin) | 500 | Fe14Ir2 | 12.120 | 24 | −314.89713 |  | 0.6892 |
| VASP | r2scan+rvv10 (spin) | 600 | Fe7Ir1 | 12.120 | 29 | −160.07534 | −0.450 | 0.0000 |
| VASP | r2scan+rvv10 (spin) | 500 | Fe7Pt1 | 12.298 | 18 | −158.28141 |  | 0.0305 |
| VASP | r2scan+rvv10 (spin) | 600 | Fe7Pt1 | 12.188 | 22 | −158.73696 | 0.018 | 0.0005 |
| VASP | r2scan+rvv10 | 500 | Fe7Pt1 | 12.188 | 48 | −148.34035 |  | 1.2759 |
| VASP | r2scan+rvv10 (spin) | 500 | Fe7Pt1 | 12.188 | 48 | −158.29221 |  | 0.0335 |
| VASP | r2scan+rvv10 (spin) | 500 | Fe7Pt1 | 12.188 | 48 | −158.29219 |  | 0.0326 |
| VASP | r2scan+rvv10 (spin) | 500 | Fe7Pt1 | 12.188 | 48 | −153.48459 |  | 0.1051 |
| VASP | r2scan+rvv10 (spin) | 500 | Fe7Pt1 | 12.188 | 48 | −156.71711 |  | 0.3654 |
| VASP | r2scan+rvv10 (spin) | 500 | Fe7Pt1 | 12.188 | 48 | −156.33447 |  | 0.6546 |
| VASP | r2scan+rvv10 (spin) | 500 | Fe7Pt1 | 12.188 | 48 | −154.99788 |  | 0.3206 |
| VASP | r2scan+rvv10 (spin) | 500 | Fe7Pt1 | 12.188 | 48 | −155.95283 |  | 1.1084 |
| VASP | r2scan+rvv10 (spin) | 500 | Fe14Pt2 | 12.188 | 44 | −311.29631 |  | 0.6670 |
| VASP | r2scan+rvv10 (spin) | 500 | Fe7Pt1 | 12.188 | 56 | −158.28716 |  | 0.0278 |
| VASP | r2scan+rvv10 (spin) | 500 | Fe14Pt2 | 12.188 | 32 | −313.12245 |  | 0.9289 |
| VASP | r2scan+rvv10 (spin) | 500 | Fe14Pt2 | 12.188 | 32 | −313.78372 |  | 0.6376 |
| VASP | r2scan+rvv10 (spin) | 600 | Fe7Pt1 | 12.188 | 92 | −158.74960 | −1.116 | 0.0569 |
| VASP | r2scan+rvv10 (spin) | 500 | Fe5Pt1 | 12.616 | 19 | −127.81806 |  | 0.0570 |
| VASP | r2scan+rvv10 (spin) | 600 | Fe5Pt1 | 12.387 | 27 | −128.19981 | 0.040 | 0.0049 |
| VASP | r2scan+rvv10 | 500 | Fe5Pt1 | 12.387 | 69 | −120.34472 |  | 1.0025 |
| VASP | r2scan+rvv10 (spin) | 500 | Fe5Pt1 | 12.387 | 69 | −127.87798 |  | 0.0224 |
| VASP | r2scan+rvv10 (spin) | 500 | Fe5Pt1 | 12.387 | 69 | −127.87798 |  | 0.0215 |
| VASP | r2scan+rvv10 (spin) | 500 | Fe5Pt1 | 12.387 | 69 | −126.32823 |  | 0.5810 |
| VASP | r2scan+rvv10 (spin) | 500 | Fe5Pt1 | 12.387 | 69 | −125.94535 |  | 0.5398 |
| VASP | r2scan+rvv10 (spin) | 500 | Fe5Pt1 | 12.387 | 69 | −126.24413 |  | 0.5352 |
| VASP | r2scan+rvv10 (spin) | 500 | Fe5Pt1 | 12.387 | 69 | −126.11489 |  | 0.4605 |
| VASP | r2scan+rvv10 (spin) | 500 | Fe10Pt2 | 12.387 | 45 | −252.08285 |  | 0.2547 |
| VASP | r2scan+rvv10 (spin) | 500 | Fe5Pt1 | 12.387 | 69 | −125.62333 |  | 0.9403 |
| VASP | r2scan+rvv10 (spin) | 500 | Fe10Pt2 | 12.387 | 45 | −249.38948 |  | 0.2174 |
| VASP | r2scan+rvv10 (spin) | 500 | Fe10Pt2 | 12.387 | 66 | −253.64621 |  | 0.7709 |
| VASP | r2scan+rvv10 (spin) | 500 | Fe5Pt1 | 12.387 | 83 | −127.87223 |  | 0.0203 |
| VASP | r2scan+rvv10 (spin) | 600 | Fe5Pt1 | 12.387 | 115 | −128.21228 | 0.059 | 0.0122 |
| VASP | r2scan+rvv10 (spin) | 500 | Fe8Ir1 | 12.080 | 15 | −174.71665 |  | 0.1261 |
| VASP | r2scan+rvv10 (spin) | 600 | Fe8Ir1 | 11.923 | 15 | −175.27047 | −0.297 | 0.0024 |
| VASP | r2scan+rvv10 | 500 | Fe8Ir1 | 11.923 | 48 | −164.00947 |  | 0.7330 |
| VASP | r2scan+rvv10 (spin) | 500 | Fe8Ir1 | 11.923 | 48 | −174.72064 |  | 0.0376 |
| VASP | r2scan+rvv10 (spin) | 500 | Fe8Ir1 | 11.923 | 48 | −174.72064 |  | 0.0358 |
| VASP | r2scan+rvv10 (spin) | 500 | Fe8Ir1 | 11.923 | 48 | −172.25124 |  | 0.7956 |
| VASP | r2scan+rvv10 (spin) | 500 | Fe8Ir1 | 11.923 | 56 | −172.04344 |  | 0.9585 |
| VASP | r2scan+rvv10 (spin) | 500 | Fe16Ir2 | 11.923 | 34 | −338.72897 |  | 0.1576 |
| VASP | r2scan+rvv10 (spin) | 500 | Fe8Ir1 | 11.923 | 49 | −174.72358 |  | 0.0314 |
| VASP | r2scan+rvv10 (spin) | 500 | Fe16Ir2 | 11.923 | 34 | −345.05440 |  | 0.7947 |
| VASP | r2scan+rvv10 (spin) | 500 | Fe8Ir1 | 11.923 | 72 | −173.10401 |  | 0.5021 |
| VASP | r2scan+rvv10 (spin) | 500 | Fe16Ir2 | 11.923 | 34 | −345.11233 |  | 0.3203 |
| VASP | r2scan+rvv10 (spin) | 600 | Fe8Ir1 | 11.923 | 78 | −175.25888 | 1.517 | 0.0255 |
| VASP | r2scan+rvv10 (spin) | 500 | Fe1Pt2Ti1 | 14.499 | 12 | −135.27463 |  | 0.0000 |
| VASP | r2scan+rvv10 (spin) | 600 | Fe1Pt2Ti1 | 14.296 | 21 | −135.38025 | 0.074 | 0.0000 |
| VASP | r2scan+rvv10 | 500 | Fe1Pt2Ti1 | 14.296 | 48 | −133.93841 |  | 0.0000 |
| VASP | r2scan+rvv10 (spin) | 500 | Fe1Pt2Ti1 | 14.296 | 48 | −135.27082 |  | 0.0000 |
| VASP | r2scan+rvv10 (spin) | 500 | Fe2Pt4Ti2 | 14.296 | 50 | −270.28102 |  | 0.0000 |
| VASP | r2scan+rvv10 (spin) | 500 | Fe1Pt2Ti1 | 14.296 | 50 | −135.27459 |  | 0.0000 |
| VASP | r2scan+rvv10 (spin) | 500 | Fe2Pt4Ti2 | 14.296 | 30 | −270.33538 |  | 0.0000 |
| VASP | r2scan+rvv10 (spin) | 500 | Fe1Pt2Ti1 | 14.296 | 46 | −135.27223 |  | 0.0000 |
| VASP | r2scan+rvv10 (spin) | 500 | Fe2Pt4Ti2 | 14.296 | 78 | −270.19159 |  | 0.0680 |
| VASP | r2scan+rvv10 (spin) | 500 | Fe1Pt2Ti1 | 14.296 | 59 | −135.27922 |  | 0.0000 |
| VASP | r2scan+rvv10 (spin) | 600 | Fe1Pt2Ti1 | 14.296 | 180 | −135.36978 | 0.221 | 0.0000 |
